# Charges and bonding: NaCr3Cl8O, polymorph S34

The nominal charges in NaCr3Cl8O are Na +1, Cr +3, Cl -1 and O -2.

Charges and bonding of NaCr3Cl8O in polymorph S34
Structure: S34 (P1), 26 atoms
Spins: parallel, the lowest order found in this cell; U − J: Cr 2.2 eV, as calculated in VASP for this composition, chosen within the range tried to match HSE06's moment
Method: Bader basins of the density in r²SCAN+U with rVV10, by critic2

Bader charges (e) and basin volumes (Å³), as each element's mean (± is the change with lighter settings and to HSE06, and at least 0.01)
Na: +0.89 ± 0.01, nominal charge +1, volume 9.6
Cr: +1.72 ± 0.02, nominal charge +3, volume 8.9, sites from +1.69 to +1.74
Cl: -0.61 ± 0.01, nominal charge -1, volume 27.5, sites from -0.66 to -0.55
O: -1.15 ± 0.01, nominal charge -2, volume 15.6
Nominal charges are assumed with the formula, for every polymorph alike, and need not be this structure's oxidation states

Hirshfeld charges (e), as each element's mean
Na +0.18, Cr +0.47, Cl -0.14, O -0.47

Least density on the line between neighbours (e/Å³), as a mean, with their mean distance and the ELF there
Cr–O: 0.91 at 1.85 Å, ELF 0.25
Cr–Cl: 0.40 at 2.37 Å, ELF 0.17
Na–O: 0.20 at 2.19 Å, ELF 0.03
Na–Cl: 0.06 at 2.90 Å, ELF 0.02

Range of the smooth density's electrostatic energy at the nuclei, among each element's sites (eV; not core levels: no exchange, correlation or one-centre terms)
Na 0.00, Cr 0.51, Cl 0.45, O 0.01

Moments of 0.1 μB or more, in spheres (radii Cr 0.84 Å; the spin outside is missed, so projected moments can be larger)
Cr +2.35, +2.38, +2.35, +2.38, +2.35, +2.35

Wall time and hardware
r²SCAN+rVV10+U, self-consistent (for the charges), in VASP at 600 eV, 26 atoms of S34 (P1), 20 k-points, 150 bands: 795 s on 60 CPU cores (AMD EPYC)
r²SCAN+rVV10+U, ELF of converged orbitals (for the charges), in VASP at 600 eV, 26 atoms of S34 (P1), 20 k-points, 150 bands: 16 s on 60 CPU cores (AMD EPYC)
r²SCAN+U, self-consistent (for the charges' error bars), in VASP at 500 eV, 26 atoms of S34 (P1), 4 k-points, 150 bands: 85 s on 60 CPU cores (Intel(R) Xeon(R) Processor)
HSE06, self-consistent from converged r²SCAN+U orbitals (for the charges' error bars), in VASP at 500 eV, 26 atoms of S34 (P1), 4 k-points, 135 bands: 280 s on 60 CPU cores (Intel(R) Xeon(R) Processor)
Bader basins in critic2, 26 atoms of S34 (P1), grid 108×108×256: 7.7 s with 16 CPU threads (AMD EPYC)
Hirshfeld charges in critic2, 26 atoms of S34 (P1), grid 108×108×256: 16.0 s with 16 CPU threads (AMD EPYC)
